# Thermal expansion and heat capacity: Ge2Bi3Sb3F32, polymorph S38

The nominal charges in Ge2Bi3Sb3F32 are Ge +4, Bi +3, Sb +5 and F -1.

Thermal expansion and heat capacity of polymorph S38, from harmonic phonons in the learned potential
| At 300 K | Value | Error bar | The bar covers |
| --- | --- | --- | --- |
| Volume expansion, first order (10⁻⁶/K) | 54.8 | ±71.4 | supercell, mesh and strain; the two theories |
| Volume expansion, quasi-harmonic over volume (10⁻⁶/K) | 117.2 | ±62.4 | the two theories; the fit's range |
| Grüneisen parameter, αBV/Cv | 0.35 | ±0.46 | supercell, mesh and strain; the two theories |
| Cp (J/(K mol of atoms)) | 20.65 | ±0.42 | supercell, mesh and strain; the expansion's bar |
| Vibrational entropy (J/(K mol of atoms)) | 27.42 | ±0.17 | supercell, mesh and strain |
| Static bulk modulus (GPa) | 13.8 | ±0.2 | supercell, mesh and strain |
| Bulk modulus, quasi-harmonic over volume (GPa) | 9.4 | ±0.1 | the fit's range |
| Cp (J/(g K)) | 0.473 | ±0.010 | supercell, mesh and strain; the expansion's bar |
| Debye temperature of the hot limit, from the mean square frequency (K) | 686 | not calculated | nothing |

Linear expansion of S38 at 300 K, to first order (10⁻⁶/K)
| Run | Along a | Along b | Along c | Least principal value | Middle | Greatest |
| --- | --- | --- | --- | --- | --- | --- |
| Main | −27.2 | 60.7 | 18.0 | −34.1 | −1.6 | 90.5 |
| Repeated with other settings | −0.2 | 39.7 | 46.5 | −11.6 | 2.6 | 98.4 |

Against temperature
| T (K) | Volume expansion, first order (10⁻⁶/K) | Volume expansion, quasi-harmonic over volume (10⁻⁶/K) | Cp, first order (J/(g K)) | Bulk modulus, quasi-harmonic over volume (GPa) |
| --- | --- | --- | --- | --- |
| 100 | 37.8 | 71.1 | 0.255 | 12.4 |
| 200 | 50.3 | 96.4 | 0.399 | 10.9 |
| 300 | 54.8 | 117.2 | 0.473 | 9.4 |

Sources of the error bar on the first-order volume expansion of S38, added in quadrature
| Source | Arithmetic | Change (10⁻⁶/K) |
| --- | --- | --- |
| supercell, mesh and strain | 89.51 − 54.82 | 34.69 |
| the two theories | 117.17 − 54.82 | 62.35 |

Limits and warnings
No bar covers anharmonicity beyond the quasi-harmonic level or the functional's error.
Even at 100 K the two routes give 37.8 and 71.1 × 10⁻⁶/K for S38, so their difference may be partly numerical.
With the force constants interpolated between the supercell's own wave vectors, S38 has imaginary modes down to 0.30i THz, which are left out of any sum that meets them. At q = (−4/9, −1/3, −1/9) in the conventional cell's reciprocal axes, interpolation gives 0.30i THz, and a supercell that holds that wave vector gives 0.13 THz. So that mode is an artefact of the interpolation. False softness tends to overstate the atoms' thermal motion, and makes other values that hang on the lowest modes less sure.
In S38 55% of the rms force at 300 K isn't harmonic, so its values at that temperature and above are rough.
No separate long-range electric term is added to the phonons, so the splitting of longitudinal from transverse optical modes is missing at Γ and rough near it.
Values above room temperature assume that the phase survives.

Wall time and hardware
The relaxation and the phonons at rest, under strain and at each volume, with their tests, in the learned potential, for S38 (40 atoms in the cell): 125 s on one H100 and 20 CPU cores, both shared with up to five other calculations.


